# A swap for F1-1: ScTl8FeBr12Cl2

Its self-consistent runs, the preliminary ones and those for corrections included. Energies and band edges depend on the cutoff and k-points, and different programs and functionals share no zero. A gap that is reported also takes in k-points off these meshes
| Program | Functional | Cutoff (eV) | Cell | Å³/atom | k-points | Energy (eV) | Band edges on its mesh (eV) | Pressure (GPa) | Largest force (eV/Å) |
| --- | --- | --- | --- | --- | --- | --- | --- | --- | --- |
| Our DFT code | r2scan+rvv10 (spin) | 500 | Tl16Fe2Sc2Br24Cl4 | 31.251 | 6 | −267916.82874 | 3.7998 4.8553 | −0.100 | 0.0304 |
| Our DFT code | r2scan+rvv10 (spin) | 500 | Tl16Fe2Sc2Br24Cl4 | 31.041 | 6 | −267916.84391 | 3.8749 4.9393 | −0.001 | 0.0034 |
| Our DFT code | r2scan+rvv10 (spin) | 500 | Tl16Fe2Sc2Br24Cl4 | 31.041 | 19 | −267916.84384 | 3.8845 4.9394 | −0.001 | 0.0036 |
| Our DFT code | r2scan+rvv10 (spin) | 500 | Tl32Sc4Fe4Br48Cl8 | 31.041 | 3 | −535833.55188 | 3.9182 4.9365 | 0.008 | 0.0068 |
| Our DFT code | r2scan+rvv10 (spin) | 500 | Tl32Sc4Fe4Br48Cl8 | 31.041 | 3 | −535833.55070 | 3.9246 4.9041 | 0.009 | 0.0083 |
| Our DFT code | r2scan+rvv10 (spin) | 500 | Tl32Sc4Fe4Br48Cl8 | 31.041 | 3 | −535833.55353 | 3.9188 4.9268 | 0.009 | 0.0070 |
| Our DFT code | r2scan+rvv10 (spin) | 500 | Tl32Sc4Fe4Br48Cl8 | 31.041 | 3 | −535833.55353 | 3.9187 4.9268 | 0.009 | 0.0070 |
| Our DFT code | r2scan+rvv10 (spin) | 500 | Tl32Sc4Fe4Br48Cl8 | 31.041 | 3 | −535833.55353 | 3.9188 4.9267 | 0.009 | 0.0070 |
| Our DFT code | r2scan+rvv10 (spin) | 500 | Tl32Sc4Fe4Br48Cl8 | 31.041 | 3 | −535833.55036 | 3.9253 4.9240 | 0.011 | 0.0071 |
| Our DFT code | r2scan+rvv10 (spin) | 500 | Fe4Tl32Sc4Br48Cl8 | 31.041 | 3 | −535832.58043 | 3.9995 4.7889 | 0.259 | 0.0158 |
| Our DFT code | r2scan+rvv10 (spin) | 500 | Fe4Tl32Sc4Br48Cl8 | 31.041 | 3 | −535832.58805 | 4.0160 4.7964 | 0.257 | 0.0150 |
| Our DFT code | r2scan+rvv10 (spin) | 500 | Fe4Tl32Sc4Br48Cl8 | 31.041 | 3 | −535832.58805 | 4.0160 4.7965 | 0.257 | 0.0150 |
| Our DFT code | r2scan+rvv10 (spin) | 500 | Tl16Fe2Sc2Br24Cl4 | 31.041 | 5 | −267916.84472 | 3.9189 4.9388 | −0.001 | 0.0036 |
| Our DFT code | r2scan+rvv10 (spin) | 500 | Tl16Fe2Sc2Br24Cl4 | 31.041 | 19 | −267916.84384 | 3.8845 4.9394 |  |  |
| Our DFT code | r2scan+rvv10 (spin) | 500 | Tl16Fe2Sc2Br24Cl4 | 31.041 | 8 | −267916.84374 | 3.9189 4.9394 | −0.001 | 0.0036 |
| Our DFT code | r2scan+rvv10 (spin) | 500 | Tl32Sc4Fe4Br48Cl8 | 31.041 | 4 | −535833.55191 | 3.9188 4.9272 | 0.010 | 0.0066 |
| Our DFT code | r2scan+rvv10 (spin) | 500 | Tl32Sc4Fe4Br48Cl8 | 31.041 | 4 | −535833.54989 | 3.9183 4.9379 | 0.009 | 0.0070 |
| Our DFT code | r2scan+rvv10 (spin) | 500 | Tl32Fe4Sc4Br48Cl8 | 31.041 | 3 | −535833.68817 | 3.9192 4.9387 | 0.002 | 0.0199 |
| Our DFT code | r2scan+rvv10 (spin) | 500 | Tl32Fe4Sc4Br48Cl8 | 31.041 | 4 | −535833.68620 | 3.9193 4.9393 | 0.003 | 0.0198 |
